# Excerpts of the magnetic runs: ZnFeNiI6 (part 1 of 4)

The nominal charges in ZnFeNiI6 are Zn +2, Fe +2, Ni +2 and I -1.

Starting structure, polymorph F1 (state F1-38), as r²SCAN+rVV10 relaxed it
atoms  volume (Å³ an atom)
18     33.231

Our DFT code, linear response in r²SCAN+U, polymorph F1, in a first state, with U in = Fe 4.0 eV, Ni 4.0 eV, cell repeated 2×1×1
Crystal: 36 atoms, lattice volume = 1196.325 Å³
Fe (atom 0 and its equivalents): n₀ = 6.2875, χ₀ = -0.1056 eV⁻¹, χ = -0.0774 eV⁻¹, U = 3.444 eV
Fe (atom 1 and its equivalents): n₀ = 6.2884, χ₀ = -0.1062 eV⁻¹, χ = -0.0777 eV⁻¹, U = 3.449 eV
Ni (atom 2 and its equivalents): n₀ = 8.4005, χ₀ = -0.1784 eV⁻¹, χ = -0.1042 eV⁻¹, U = 3.994 eV
Ni (atom 3 and its equivalents): n₀ = 8.3983, χ₀ = -0.1770 eV⁻¹, χ = -0.1038 eV⁻¹, U = 3.986 eV

Our DFT code, linear response in r²SCAN+U, polymorph F1, in the lowest state of the search below, with U in = Fe 3.45 eV, Ni 3.99 eV, cell repeated 2×1×1
Crystal: 36 atoms, lattice volume = 1196.325 Å³
Fe (atom 0 and its equivalents): n₀ = 6.3051, χ₀ = -0.1165 eV⁻¹, χ = -0.0826 eV⁻¹, U = 3.526 eV
Fe (atom 1 and its equivalents): n₀ = 6.3063, χ₀ = -0.1169 eV⁻¹, χ = -0.0827 eV⁻¹, U = 3.537 eV
Ni (atom 2 and its equivalents): n₀ = 8.4015, χ₀ = -0.1789 eV⁻¹, χ = -0.1043 eV⁻¹, U = 3.997 eV
Ni (atom 3 and its equivalents): n₀ = 8.3993, χ₀ = -0.1776 eV⁻¹, χ = -0.1039 eV⁻¹, U = 3.991 eV

U by element, polymorph F1. The U used comes from the state before the last search, as the mean over that element's sites, and the last column is how far it moves when recalculated in that search's lowest state
element  U used (eV)  from             change (eV)
Fe       3.45         linear response  0.08
Ni       3.99         linear response  0.0

Occupation-matrix control in r²SCAN+U, polymorph F1, Fe with 6 electrons: 9 of 9 starts converged (the shell has 5 high-spin fillings), and the lowest 9 are listed
start                         above lowest (eV an ion)  gap (eV)  moments (μB)
↑ z2 xz yz x2-y2 xy, ↓ xz     0.0000                    1.92      Fe +3.65,+3.65 Ni +1.60,+1.60 I |m| 0.00 to 0.12
↑ z2 xz yz x2-y2 xy, ↓ yz     0.0011                    1.93      Fe +3.65,+3.65 Ni +1.60,+1.60 I |m| 0.00 to 0.11
↑ z2 xz yz x2-y2 xy, ↓ xy     0.0123                    1.84      Fe +3.65,+3.65 Ni +1.61,+1.61 I |m| 0.00 to 0.12
↑ xz x2-y2 xy, ↓ xz x2-y2 xy  0.5624                    1.94      Fe -3.66,-0.02 Ni +1.60,+1.60
↑ z2 xz yz x2-y2 xy, ↓ x2-y2  0.6316                    1.10      Fe +3.69,+3.70 Ni +1.61,+1.61 I |m| 0.00 to 0.13
↑ z2 xz yz x2-y2 xy, ↓ z2     0.6553                    1.23      Fe +3.68,+3.68 Ni +1.61,+1.61 I |m| 0.00 to 0.10
↑ xz yz x2-y2 xy, ↓ xz xy     1.4277                    0.40      Fe +2.25,+2.25 Ni +1.61,+1.61
↑ xz yz x2-y2 xy, ↓ yz xy     1.4280                    0.41      Fe +2.25,+2.25 Ni +1.61,+1.61
↑ xz yz xy, ↓ xz yz xy        2.0554                    2.03      Fe -0.02,-0.02 Ni +1.60,+1.61

Occupation-matrix control in r²SCAN+U, polymorph F1, Ni with 8 electrons: 12 of 12 starts converged (the shell has 10 high-spin fillings), and the lowest 10 are listed
start                               above lowest (eV an ion)  gap (eV)  moments (μB)
↑ z2 xz yz x2-y2 xy, ↓ z2 xz yz     0.0000                    1.92      Fe +3.65,+3.65 Ni +1.60,+1.60 I |m| 0.00 to 0.12
↑ z2 xz yz x2-y2 xy, ↓ z2 xz x2-y2  0.0000                    1.92      Fe +3.65,+3.65 Ni +1.60,+1.60 I |m| 0.00 to 0.12
↑ z2 xz yz x2-y2 xy, ↓ z2 yz x2-y2  0.0000                    1.92      Fe +3.65,+3.65 Ni +1.60,+1.60 I |m| 0.00 to 0.12
↑ z2 xz yz x2-y2 xy, ↓ z2 x2-y2 xy  0.0000                    1.92      Fe +3.65,+3.65 Ni +1.60,+1.60 I |m| 0.00 to 0.12
↑ xz yz x2-y2 xy, ↓ xz yz x2-y2 xy  0.0068                    1.90      Fe +3.66,+3.66 Ni -1.60,-1.60
↑ z2 xz yz x2-y2 xy, ↓ xz yz xy     0.0122                    1.84      Fe +3.65,+3.65 Ni +1.61,+1.61 I |m| 0.00 to 0.12
↑ z2 xz yz xy, ↓ z2 xz yz xy        0.3568                    1.26      Fe +3.65,+3.65 Ni +1.60,-0.05 I |m| 0.00 to 0.11
↑ z2 xz yz x2-y2 xy, ↓ z2 yz xy     0.6825                    1.35      Fe +3.65,+3.65 Ni +1.70,+1.70 I |m| 0.00 to 0.11
↑ z2 xz yz x2-y2 xy, ↓ yz x2-y2 xy  0.6827                    1.35      Fe +3.65,+3.65 Ni +1.70,+1.70 I |m| 0.00 to 0.11
↑ z2 xz yz x2-y2 xy, ↓ xz x2-y2 xy  0.6830                    1.35      Fe +3.65,+3.65 Ni +1.70,+1.70 I |m| 0.00 to 0.11

U-ramping in r²SCAN+U, polymorph F1
share of U  E (eV)         gap (eV)
0           -117656.74511  0.65
0.1         -117656.37359  0.855
0.2         -117656.01457  1.067
0.4         -117655.32966  1.509
0.6         -117654.68592  1.663
0.8         -117654.08158  1.796
1           -117653.51623  1.942

The routes to the ground state at that U, polymorph F1. Each is named for its start, which the run is free to leave. The fillings tried have the nominal charge's count of electrons, or one within an electron of it. Where none of them beat the state that the search began with, an element's lowest filling is that state's
route                          E (eV)         gap (eV)  moments (μB)
lowest of all                  -117654.65145  1.919     Fe +3.65,+3.65 Ni +1.60,+1.60 I |m| 0.00 to 0.12
each element's lowest filling  -117654.65138  1.922     Fe +3.65,+3.65 Ni +1.60,+1.60 I |m| 0.00 to 0.12
Our code's search              -117654.6474   1.951     Fe -3.65,+3.65 Ni -1.60,+1.60 I |m| 0.00 to 0.11
U-ramping                      -117653.51623  1.942     Fe -0.02,+3.65 Ni +1.60,+1.60 I |m| 0.00 to 0.11

Unlike fillings after relaxation of the cell and atoms in r²SCAN+U+D4, polymorph F1. The spin orders are calculated on filling 2
state      atoms  volume (Å³ an atom)  space group  E (eV)         gap (eV)  moments (μB)
filling 1  18     34.565               P1           -117657.16327  1.904     Fe +3.68,+3.68 Ni +1.63,+1.63 I |m| 0.00 to 0.11
filling 2  18     34.539               P1           -117657.16748  1.902     Fe +3.68,+3.68 Ni +1.63,+1.63 I |m| 0.00 to 0.11
filling 3  18     34.219               P1           -117656.01419  1.889     Fe +3.68,-0.02 Ni +1.63,+1.63 I |m| 0.00 to 0.11

The same in HSE06+D4, polymorph F1
state      E (eV)         gap (eV)  moments (μB)
filling 2  -117498.63385  2.41      Fe +3.65,+3.65 Ni +1.57,+1.58 I |m| 0.00 to 0.13
filling 3  -117497.29561  2.422     Fe +3.65,-0.01 Ni +1.57,+1.57 I |m| 0.00 to 0.13

The primitive cell to which the supercells and wavevectors below refer, and its spins, polymorph F1
a =   0.0092   4.0820  -0.0226  (Å; length 4.082)
b =  -0.7725  -0.0402   6.9566  (Å; length 6.999)
c =  21.8852  -1.9922   0.0522  (Å; length 21.976)
element  fractional position   moment (μB)
Fe       0.1018 0.4708 0.2059  +3.68
Fe       0.2598 0.5820 0.5170  +3.68
Ni       0.6014 0.9699 0.2058  +1.63
Ni       0.7595 0.0811 0.5178  +1.63

Collinear spin orders in r²SCAN+U, polymorph F1: the lowest 14 of 52, each against parallel spins in its own supercell (rows of the matrix on the primitive cell)
supercell    spins         above parallel (meV a primitive cell)  gap (eV)
100/011/002  ududdudu      -5.006                                 2.00
100/010/001  udud          -4.311                                 1.96
100/011/002  uuuddddu      -3.897                                 2.00
100/011/003  uduuuddddudu  -3.843                                 1.98
100/011/002  uduududd      -3.192                                 2.00
100/011/003  uuuuddduddud  -2.871                                 1.97
100/011/002  uuuudddd      -2.082                                 2.00
100/011/002  udududdu      0.167                                  2.00
101/010/003  ududududduud  0.519                                  1.94
101/010/003  uuuuuudddddd  0.938                                  1.98
100/011/002  uuuuuudd      1.193                                  2.00
101/010/003  udududdududu  1.937                                  2.00
101/010/003  udududududdu  3.584                                  2.00
100/011/002  uuudddud      3.652                                  1.94

The order that is called the lowest from here on, polymorph F1
ududdudu in 100/011/002
By total energy a primitive cell, a run in another supercell lies below it, because the two supercells' parallel starts differ by more than its lead over that run. That can come from their k-meshes, or from a parallel start trapped in a higher state, which would flatter its supercell's orders, so this order may not be the lowest.


Our DFT code, HSE06, polymorph F1, the lowest order, run in supercell 100/011/002
Crystal: 36 atoms, lattice volume = 1243.422 Å³
Magnetization: 0.0000 μB (296.0000 up, 296.0000 down)
Absolute magnetization: 23.9837 μB (∫|ρ↑−ρ↓|, with the PAW one-centre terms)
E sigma→0 (E₀):  -234986.509420 eV

Our DFT code, HSE06, polymorph F1, a rival (udud in 100/010/001), run in supercell 100/011/002
Crystal: 36 atoms, lattice volume = 1243.422 Å³
Magnetization: 0.0000 μB (296.0000 up, 296.0000 down)
Absolute magnetization: 24.5864 μB (∫|ρ↑−ρ↓|, with the PAW one-centre terms)
E sigma→0 (E₀):  -234986.503739 eV

That rival above the lowest order, polymorph F1. It is the closest among the orders that fit one supercell with the lowest, kept their moments before the hybrid and differ from it in the fitted pairs' alignments. The hybrid's difference is rounded to a hundredth of a meV
functional  meV a primitive cell
r²SCAN+U    0.695
HSE06       2.840

Classical Monte Carlo on the fitted couplings, without anisotropy, polymorph F1. Those that aren't determined keep the damped fit's own values. The order parameter m is the root of the spins' share in their strongest wavevector, and the other columns are the largest cell's. χ is from the net moment's mean square with nothing subtracted, so in a cell with a net moment it grows with the cell
T (K)  m, 480 spins  m, 896 spins  m, 3840 spins  C (k_B a spin)  χ (μB/T a spin)  net moment / saturation  wavevector
1.69   0.801         0.771         0.565          1.02            0.0823           0.004                    0.05 0.75 0.5
2.09   0.866         0.776         0.581          1.08            0.0707           0.005                    0.05 0.75 0
2.78   0.777         0.817         0.558          0.98            0.0729           0.005                    0.05 0.75 0.25
3.69   0.705         0.759         0.570          1.19            0.0729           0.006                    0.05 0.75 0.75
4.89   0.674         0.702         0.547          1.18            0.0818           0.007                    0.05 0.75 0
6.05   0.720         0.679         0.516          1.02            0.0894           0.009                    0.05 0.75 0
8.03   0.661         0.736         0.532          0.97            0.084            0.010                    0.05 0.75 0
10     0.588         0.625         0.465          1.08            0.0853           0.011                    0.05 0.75 0.25
13.2   0.418         0.458         0.327          1.86            0.0921           0.013                    0.05 0.75 0.5
17.5   0.280         0.237         0.140          1.00            0.0898           0.015                    0.05 0.75 0
21.6   0.233         0.182         0.100          0.59            0.0952           0.017                    0.05 0.667 0.25
28.7   0.206         0.159         0.083          0.42            0.0641           0.016                    0.1 0.667 0.75

Peaks in that Monte Carlo, polymorph F1
spins  peak of m's variance (K)  maximum of smoothed C (K)  its height (k_B a spin)
480    1.82                      12.3                       1.75
896    4.41                      13.2                       1.73
3840   2.46                      13.2                       1.79
peak of m's variance for 8 sets of couplings drawn from the fit's errors, each cooled through half as many temperatures, 480 spins (K): 4.66, 3.86, 4.33, 3.18, 5.76, 3.33, 4.92, 3.66
their standard deviation (K): 0.88
m at the lowest temperature (1.69 K), from the smallest cell to the largest: 0.801, 0.771, 0.565
the largest cell's strongest wavevector at the 7 temperatures below the peak: 0.05 0.75 0 at 3; 0.05 0.75 0.5 at 2; 0.05 0.75 0.25 at 2
its highest m there: 0.648, too low to establish an order with one wavevector
m stays large well above the peak of its variance, so that peak may lie below the temperature at which the order is lost

The lowest order after its own relaxation in r²SCAN+U+D4, polymorph F1. A supercell has its own k-mesh, so this energy doesn't compare with the primitive cell's
state         atoms  volume (Å³ an atom)  space group  E (eV)         gap (eV)  moments (μB)
lowest order  36     34.539               P1           -235314.34085  1.996     Fe +3.68,-3.68,-3.68,+3.68 Ni +1.62,-1.63,-1.62,+1.63 I |m| 0.00 to 0.10


Our DFT code, the lowest of the runs with spin–orbit coupling, polymorph F1. Fully relativistic potentials give this energy a zero of its own.
  R²SCAN+U gives a shell that isn't half full too little orbital moment, in an f shell by several times, so its orbital and total
  moments here are unreliable
Magnetization: |M| = 0.0000 μB,  M = (+0.0000, +0.0000, -0.0000) μB
E sigma→0 (E₀):  -235001.257421 eV
--- Hubbard shell moments (per corrected site; Tr N in electrons; μ in μ_B) ---
  shell 0 (Fe): Tr N=6.2956  μ_S=(+2.6285, +2.2540, -1.2660)  μ_L=(+0.0515, +0.0465, -0.0241)  μ=(+2.6800, +2.3005, -1.2901)
  shell 1 (Fe): Tr N=6.2961  μ_S=(-2.6282, -2.2537, +1.2658)  μ_L=(-0.0514, -0.0465, +0.0240)  μ=(-2.6795, -2.3003, +1.2898)
  shell 2 (Ni): Tr N=8.3925  μ_S=(+1.1336, +0.9720, -0.5460)  μ_L=(+0.0506, +0.0428, -0.0241)  μ=(+1.1842, +1.0148, -0.5701)
  shell 3 (Ni): Tr N=8.3909  μ_S=(-1.1349, -0.9731, +0.5466)  μ_L=(-0.0505, -0.0427, +0.0240)  μ=(-1.1854, -1.0158, +0.5707)
  shell 4 (Fe): Tr N=6.2956  μ_S=(-2.6285, -2.2540, +1.2660)  μ_L=(-0.0515, -0.0465, +0.0241)  μ=(-2.6800, -2.3005, +1.2901)
  (the other shells' lines are left out)



Our DFT code, high-frequency dielectric tensor by linear response in HSE06, polymorph F1, and the hybrid's share of exact exchange
  3.758   -0.009   -0.116
 -0.009    4.653    0.049
 -0.116    0.049    4.689
3 / trace = 3 / 13.100 = 0.229
Our DFT code warned that the k-mesh looks too coarse for this response.

On the structure relaxed in r2SCAN+EpsX+D4, polymorph F1 (36 atoms, P1, 33.897 Å³ an atom). The gaps are between the points of a coarse k-mesh, and so are upper limits
method and order                E (eV)         gap (eV)  net moment (μB)  moments (μB)
r2SCAN+EpsX+D4, lowest order    -235308.92205  3.748     0.0              Fe +3.67,-3.67,-3.67,+3.67 Ni +1.63,-1.64,-1.63,+1.64 I |m| 0.00 to 0.12
r2SCAN+EpsX+D4, parallel spins  -235308.9112   3.552     24.0             Fe +3.67,+3.67,+3.67,+3.67 Ni +1.64,+1.64,+1.64,+1.64 I |m| 0.00 to 0.12
HSE06+D4, lowest order          -234997.45389  2.598     0.0              Fe +3.63,-3.63,-3.63,+3.63 Ni +1.56,-1.56,-1.56,+1.56 I |m| 0.00 to 0.13

The lowest order's own cell after that relaxation, and its moments over 0.3 μB, polymorph F1
a =  -0.0021  -4.1095   0.0153  (Å; length 4.109)
b =  -1.5583  -0.0544  13.7292  (Å; length 13.817)
c = -20.8500   2.0701  -6.8626  (Å; length 22.048)
element  fractional position   moment (μB)
Fe       0.8966 0.1298 0.7943  +3.67
Fe       0.7412 0.0320 0.4830  -3.67
Ni       0.3970 0.3792 0.7944  +1.64
Ni       0.2413 0.7812 0.4821  -1.64
Fe       0.8966 0.6298 0.7943  -3.67
Fe       0.7412 0.5320 0.4830  +3.67
Ni       0.3970 0.8792 0.7944  -1.64
Ni       0.2413 0.2812 0.4821  +1.64

Starting structure, polymorph F2 (a further ordering), as r²SCAN+rVV10 relaxed it
atoms  volume (Å³ an atom)
36     33.278

Our DFT code, linear response in r²SCAN+U, polymorph F2, in a first state, with U in = Fe 4.0 eV, Ni 4.0 eV, cell repeated 1×1×1
Crystal: 36 atoms, lattice volume = 1198.023 Å³
Fe (atom 0 and its equivalents): n₀ = 6.2894, χ₀ = -0.1069 eV⁻¹, χ = -0.0787 eV⁻¹, U = 3.358 eV
Fe (atom 1 and its equivalents): n₀ = 6.2881, χ₀ = -0.1070 eV⁻¹, χ = -0.0787 eV⁻¹, U = 3.356 eV
Fe (atom 2 and its equivalents): n₀ = 6.2853, χ₀ = -0.1061 eV⁻¹, χ = -0.0783 eV⁻¹, U = 3.347 eV
Fe (atom 3 and its equivalents): n₀ = 6.2849, χ₀ = -0.1059 eV⁻¹, χ = -0.0782 eV⁻¹, U = 3.346 eV
Ni (atom 4 and its equivalents): n₀ = 8.4055, χ₀ = -0.1797 eV⁻¹, χ = -0.1055 eV⁻¹, U = 3.917 eV
Ni (atom 5 and its equivalents): n₀ = 8.4031, χ₀ = -0.1777 eV⁻¹, χ = -0.1049 eV⁻¹, U = 3.909 eV
Ni (atom 6 and its equivalents): n₀ = 8.4026, χ₀ = -0.1773 eV⁻¹, χ = -0.1047 eV⁻¹, U = 3.908 eV
Ni (atom 7 and its equivalents): n₀ = 8.4061, χ₀ = -0.1799 eV⁻¹, χ = -0.1055 eV⁻¹, U = 3.917 eV

Our DFT code, linear response in r²SCAN+U, polymorph F2, in the lowest state of the search below, with U in = Fe 3.35 eV, Ni 3.91 eV, cell repeated 1×1×1
Crystal: 36 atoms, lattice volume = 1198.023 Å³
Fe (atom 0 and its equivalents): n₀ = 6.3108, χ₀ = -0.1178 eV⁻¹, χ = -0.0831 eV⁻¹, U = 3.545 eV
Fe (atom 1 and its equivalents): n₀ = 6.3095, χ₀ = -0.1178 eV⁻¹, χ = -0.0831 eV⁻¹, U = 3.542 eV
Fe (atom 2 and its equivalents): n₀ = 6.3065, χ₀ = -0.1170 eV⁻¹, χ = -0.0827 eV⁻¹, U = 3.541 eV
Fe (atom 3 and its equivalents): n₀ = 6.3060, χ₀ = -0.1169 eV⁻¹, χ = -0.0827 eV⁻¹, U = 3.540 eV
Ni (atom 4 and its equivalents): n₀ = 8.4093, χ₀ = -0.1815 eV⁻¹, χ = -0.1050 eV⁻¹, U = 4.018 eV
Ni (atom 5 and its equivalents): n₀ = 8.4070, χ₀ = -0.1797 eV⁻¹, χ = -0.1044 eV⁻¹, U = 4.013 eV
Ni (atom 6 and its equivalents): n₀ = 8.4065, χ₀ = -0.1793 eV⁻¹, χ = -0.1043 eV⁻¹, U = 4.012 eV
Ni (atom 7 and its equivalents): n₀ = 8.4098, χ₀ = -0.1817 eV⁻¹, χ = -0.1050 eV⁻¹, U = 4.019 eV



Occupation-matrix control in r²SCAN+U, polymorph F2, Fe with 6 electrons: 9 of 9 starts converged (the shell has 5 high-spin fillings), and the lowest 9 are listed
start                         above lowest (eV an ion)  gap (eV)  moments (μB)
↑ z2 xz yz x2-y2 xy, ↓ xz     0.0000                    1.89      Fe |m| 3.65 to 3.65 Ni |m| 1.60 to 1.60 I |m| 0.00 to 0.12
↑ z2 xz yz x2-y2 xy, ↓ xy     0.0001                    1.89      Fe |m| 3.65 to 3.65 Ni |m| 1.60 to 1.60 I |m| 0.00 to 0.12
↑ z2 xz yz x2-y2 xy, ↓ yz     0.0062                    1.82      Fe |m| 3.65 to 3.65 Ni |m| 1.60 to 1.61 I |m| 0.00 to 0.13
↑ z2 xz yz x2-y2 xy, ↓ x2-y2  0.6166                    1.05      Fe |m| 3.68 to 3.69 Ni |m| 1.60 to 1.61 I |m| 0.00 to 0.13
↑ z2 xz yz x2-y2 xy, ↓ z2     0.6643                    0.95      Fe |m| 3.68 to 3.69 Ni |m| 1.60 to 1.61 I |m| 0.00 to 0.12
↑ xz x2-y2 xy, ↓ xz x2-y2 xy  1.0880                    0.85      Fe |m| 0.02 to 2.08 Ni |m| 1.60 to 1.61 I |m| 0.00 to 0.11
↑ xz yz x2-y2 xy, ↓ yz xy     1.0888                    0.83      Fe |m| 2.07 to 2.07 Ni |m| 1.60 to 1.61 I |m| 0.00 to 0.11
↑ xz yz x2-y2 xy, ↓ xz xy     1.4268                    0.21      Fe |m| 2.25 to 2.28 Ni |m| 1.60 to 1.61
↑ xz yz xy, ↓ xz yz xy        2.0688                    1.97      Fe |m| 0.02 to 0.02 Ni |m| 1.60 to 1.60

Occupation-matrix control in r²SCAN+U, polymorph F2, Ni with 8 electrons: 12 of 12 starts converged (the shell has 10 high-spin fillings), and the lowest 10 are listed
start                               above lowest (eV an ion)  gap (eV)  moments (μB)
↑ z2 xz yz x2-y2 xy, ↓ xz yz xy     0.0000                    1.89      Fe |m| 3.65 to 3.65 Ni |m| 1.60 to 1.60 I |m| 0.00 to 0.12
↑ z2 xz yz x2-y2 xy, ↓ z2 xz yz     0.0000                    1.89      Fe |m| 3.65 to 3.65 Ni |m| 1.60 to 1.60 I |m| 0.00 to 0.12
↑ z2 xz yz x2-y2 xy, ↓ z2 yz x2-y2  0.0000                    1.89      Fe |m| 3.65 to 3.65 Ni |m| 1.60 to 1.60 I |m| 0.00 to 0.12
↑ z2 xz yz x2-y2 xy, ↓ z2 x2-y2 xy  0.0000                    1.89      Fe |m| 3.65 to 3.65 Ni |m| 1.60 to 1.60 I |m| 0.00 to 0.12
↑ z2 xz yz x2-y2 xy, ↓ z2 xz x2-y2  0.3523                    1.23      Fe |m| 3.65 to 3.66 Ni |m| 0.07 to 1.60 I |m| 0.00 to 0.12
↑ z2 xz yz x2-y2 xy, ↓ z2 xz xy     0.6823                    1.27      Fe |m| 3.65 to 3.67 Ni |m| 1.69 to 1.70 I |m| 0.00 to 0.15
↑ z2 xz yz x2-y2 xy, ↓ xz x2-y2 xy  0.6823                    1.27      Fe |m| 3.65 to 3.67 Ni |m| 1.69 to 1.70 I |m| 0.00 to 0.15
↑ z2 xz yz x2-y2 xy, ↓ z2 yz xy     0.6868                    1.32      Fe |m| 3.65 to 3.66 Ni |m| 1.69 to 1.70 I |m| 0.00 to 0.12
↑ z2 xz yz x2-y2 xy, ↓ yz x2-y2 xy  0.6868                    1.32      Fe |m| 3.65 to 3.66 Ni |m| 1.69 to 1.70 I |m| 0.00 to 0.12
↑ z2 xz yz x2-y2 xy, ↓ xz yz x2-y2  0.6944                    1.22      Fe |m| 3.65 to 3.65 Ni |m| 1.70 to 1.71 I |m| 0.00 to 0.12

U-ramping in r²SCAN+U, polymorph F2
share of U  E (eV)         gap (eV)
0           -235315.52584  0.553
0.1         -235314.86766  0.778
0.2         -235314.23258  1.005
0.4         -235313.02143  1.318
0.6         -235311.88103  1.493
0.8         -235310.80741  1.671
1           -235309.80003  1.827

The routes to the ground state at that U, polymorph F2. Each is named for its start, which the run is free to leave. The fillings tried have the nominal charge's count of electrons, or one within an electron of it. Where none of them beat the state that the search began with, an element's lowest filling is that state's
route                          E (eV)         gap (eV)  moments (μB)
lowest of all                  -235309.81747  1.89      Fe +3.65,+3.65,+3.65,+3.65 Ni +1.60,+1.60,+1.60,+1.60 I |m| 0.00 to 0.12
each element's lowest filling  -235309.81747  1.89      Fe +3.65,+3.65,+3.65,+3.65 Ni +1.60,+1.60,+1.60,+1.60 I |m| 0.00 to 0.12
Our code's search              -235309.81746  1.89      Fe +3.65,+3.65,+3.65,+3.65 Ni +1.60,+1.60,+1.60,+1.60 I |m| 0.00 to 0.12
U-ramping                      -235309.80003  1.827     Fe +3.65,+3.66,+3.65,+3.66 Ni +1.60,+1.61,+1.59,+1.60 I |m| 0.00 to 0.12

Unlike fillings after relaxation of the cell and atoms in r²SCAN+U+D4, polymorph F2. The spin orders are calculated on filling 1
state      atoms  volume (Å³ an atom)  space group  E (eV)         gap (eV)  moments (μB)
filling 1  36     34.526               P1           -235314.37234  1.92      Fe +3.67,+3.67,+3.68,+3.68 Ni +1.62,+1.62,+1.62,+1.62 I |m| 0.00 to 0.11
filling 2  36     34.48                P1           -235314.37115  1.915     Fe +3.67,+3.67,+3.68,+3.68 Ni +1.62,+1.62,+1.62,+1.62 I |m| 0.00 to 0.11
filling 3  36     34.28                P1           -235311.4847   1.173     Fe +3.67,+3.67,+3.67,+3.67 Ni -0.14,-0.06,-0.09,-0.12 I |m| 0.00 to 0.10

The same in HSE06+D4, polymorph F2
state      E (eV)         gap (eV)  moments (μB)
filling 1  -234997.60205  2.361     Fe +3.65,+3.65,+3.66,+3.66 Ni +1.58,+1.58,+1.58,+1.58 I |m| 0.00 to 0.13
filling 3  -234995.4075   1.957     Fe +3.65,+3.65,+3.65,+3.64 Ni -0.01,-0.00,-0.02,-0.00 I |m| 0.00 to 0.11

The primitive cell to which the supercells and wavevectors below refer, and its spins, polymorph F2
a =   8.0754   0.0013  -0.0139  (Å; length 8.075)
b =  -3.9685   7.0902   0.0196  (Å; length 8.125)
c =  -1.0283  -1.7812  21.7052  (Å; length 21.802)
element  fractional position   moment (μB)
Fe       0.6197 0.0717 0.1602  +3.67
Fe       0.1204 0.0711 0.1605  +3.67
Fe       0.3745 0.6545 0.8467  +3.68
Fe       0.8746 0.1545 0.8468  +3.68
Ni       0.3738 0.1553 0.8477  +1.62
Ni       0.1198 0.5713 0.1602  +1.62
Ni       0.6201 0.5714 0.1604  +1.62
Ni       0.8738 0.6553 0.8476  +1.62

Collinear spin orders in r²SCAN+U, polymorph F2: the lowest 14 of 38, each against parallel spins in its own supercell (rows of the matrix on the primitive cell)
supercell    spins             above parallel (meV a primitive cell)  gap (eV)
101/011/002  dduududduudduduu  -12.328                                2.08
110/020/001  uudddduddduuuudu  -12.221                                2.08
100/010/001  uuddduud          -8.968                                 1.99
101/010/002  uuuduuuddddudddu  -5.047                                 2.04
101/010/002  dduduuuduududddu  -4.155                                 2.07
101/010/002  dduuuuduudddddud  -2.618                                 2.03
101/011/002  udddddddduuuuduu  -2.083                                 1.96
101/011/002  dduuduuduuduuddu  -1.575                                 2.07
101/010/002  udduduuuduuduudd  -1.180                                 1.97
101/011/002  ddududduuuddduud  -1.082                                 2.06
100/020/001  ddudduuuuuduuddd  -1.071                                 2.04
100/011/002  ddudduuuuuduuddd  -0.075                                 2.04
101/010/002  uduuuddududdddud  0.095                                  1.97
100/020/001  duduudddududduuu  1.298                                  2.04

The order that is called the lowest from here on, polymorph F2
dduududduudduduu in 101/011/002

Heisenberg fit, E = −Σ J s·s′ over pairs of unit spins within 13.5 Å, polymorph F2: 38 orders, rms energy 23.789 meV, rms miss of an order that is left out 4.961 meV
pair   distance (Å)  pairs a cell  J (meV)         error (meV)
Fe–Fe  4.03–4.10     4             -0.099          0.382
Fe–Fe  6.99–7.18     5             0.357           0.381
Fe–Fe  7.20–7.22     2             0.147           0.454
Fe–Fe  8.08–8.28     14            -0.688          0.143
Fe–Fe  8.28–8.28     1             not determined
Fe–Fe  9.15–9.27     6             not determined
Fe–Fe  10.69–10.87   12            not determined
Fe–Fe  10.89–10.90   2             not determined
Fe–Fe  11.51–11.69   3             not determined
Fe–Fe  12.11–12.29   7             not determined
Fe–Fe  12.33–12.39   3             not determined
Fe–Ni  4.03–4.10     16            1.110           0.189
Fe–Ni  6.98–7.18     19            -0.016          0.217
Fe–Ni  7.20–7.22     3             -0.270          0.404
Fe–Ni  8.24–8.28     6             -0.507          0.179
Fe–Ni  9.15–9.27     12            not determined
Fe–Ni  10.65–10.85   39            0.082           0.101
Fe–Ni  10.87–10.90   5             not determined
Fe–Ni  11.49–11.69   6             -0.034          0.113
Fe–Ni  12.10–12.29   22            not determined
Fe–Ni  12.32–12.38   6             not determined
Ni–Ni  4.04–4.10     4             2.765           0.412
Ni–Ni  6.99–7.18     6             -0.005          0.346
Ni–Ni  7.20–7.20     1             -0.172          0.612
Ni–Ni  8.08–8.25     15            -0.837          0.128
Ni–Ni  9.15–9.26     6             not determined
Ni–Ni  10.69–10.89   14            0.112           0.116
Ni–Ni  11.49–11.67   3             not determined
Ni–Ni  12.11–12.29   7             not determined
Ni–Ni  12.32–12.38   3             not determined

Our DFT code, HSE06, polymorph F2, the lowest order, run in supercell 101/011/002
Crystal: 72 atoms, lattice volume = 2485.871 Å³
Magnetization: 0.0000 μB (592.0000 up, 592.0000 down)
Absolute magnetization: 47.7049 μB (∫|ρ↑−ρ↓|, with the PAW one-centre terms)
E sigma→0 (E₀):  -469973.032381 eV

Our DFT code, HSE06, polymorph F2, a rival (uuddduud in 100/010/001), run in supercell 101/011/002
Crystal: 72 atoms, lattice volume = 2485.871 Å³
Magnetization: 0.0000 μB (592.0000 up, 592.0000 down)
Absolute magnetization: 49.1963 μB (∫|ρ↑−ρ↓|, with the PAW one-centre terms)
E sigma→0 (E₀):  -469973.017094 eV


Classical Monte Carlo on the fitted couplings, without anisotropy, polymorph F2. Those that aren't determined keep the damped fit's own values. The order parameter m is the root of the spins' share in their strongest wavevector, and the other columns are the largest cell's. χ is from the net moment's mean square with nothing subtracted, so in a cell with a net moment it grows with the cell
T (K)  m, 576 spins  m, 1024 spins  m, 4608 spins  C (k_B a spin)  χ (μB/T a spin)  net moment / saturation  wavevector
1.63   0.484         0.498          0.474          1.02            0.0834           0.004                    0.417 0.75 0.25
2.02   0.481         0.480          0.532          1.06            0.09             0.005                    0.417 0.75 0.25
2.68   0.469         0.491          0.521          0.84            0.0947           0.005                    0.417 0.75 0
3.55   0.487         0.492          0.435          1.36            0.0927           0.006                    0.417 0.75 0
4.71   0.441         0.353          0.426          1.35            0.106            0.008                    0.417 0.75 0.5
5.83   0.373         0.274          0.164          1.30            0.118            0.009                    0.5 0.333 0.5
7.74   0.283         0.216          0.119          1.07            0.102            0.010                    0.5 0.333 0.75
10     0.249         0.196          0.102          1.02            0.106            0.011                    0.417 0.667 0.5

Peaks in that Monte Carlo, polymorph F2
spins  peak of m's variance (K)  maximum of smoothed C (K)  its height (k_B a spin)
576    5.14                      5.43                       1.51
1024   2.95                      3.81                       1.54
4608   5.08                      5.06                       1.80
peak of m's variance for 8 sets of couplings drawn from the fit's errors, each cooled through half as many temperatures, 576 spins (K): 9.46, 2.81, 4.11, 5.49, 5.23, 4.17, 2.52, 7.24
their standard deviation (K): 2.31
m at the lowest temperature (1.63 K), from the smallest cell to the largest: 0.484, 0.498, 0.474
the largest cell's strongest wavevector at the 19 temperatures below the peak: 0.417 0.75 0.25 at 9; 0.417 0.75 0 at 6; 0.417 0.75 0.5 at 4
its highest m there: 0.539, too low to establish an order with one wavevector

The lowest order after its own relaxation in r²SCAN+U+D4, polymorph F2. A supercell has its own k-mesh, so this energy doesn't compare with the primitive cell's
state         atoms  volume (Å³ an atom)  space group  E (eV)         gap (eV)  moments (μB)
lowest order  72     34.443               P1           -470628.99722  2.036     Fe -3.67,-3.67,+3.68,+3.68,+3.67,+3.67,-3.68,-3.68 Ni -1.62,+1.62,-1.62,-1.62,+1.62,-1.62,+1.62,+1.62 I |m| 0.00 to 0.10



Our DFT code, the lowest of the runs with spin–orbit coupling, polymorph F2. Fully relativistic potentials give this energy a zero of its own.
  R²SCAN+U gives a shell that isn't half full too little orbital moment, in an f shell by several times, so its orbital and total
  moments here are unreliable
Magnetization: |M| = 0.0000 μB,  M = (+0.0000, +0.0000, +0.0000) μB
E sigma→0 (E₀):  -470003.666279 eV
--- Hubbard shell moments (per corrected site; Tr N in electrons; μ in μ_B) ---
  shell 0 (Fe): Tr N=6.3004  μ_S=(+0.0001, -2.6036, -2.6036)  μ_L=(-0.0005, -0.0531, -0.0527)  μ=(-0.0004, -2.6568, -2.6563)
  shell 1 (Fe): Tr N=6.2991  μ_S=(+0.0001, -2.6045, -2.6045)  μ_L=(-0.0004, -0.0532, -0.0525)  μ=(-0.0004, -2.6577, -2.6570)
  shell 2 (Fe): Tr N=6.2946  μ_S=(+0.0001, +2.6075, +2.6074)  μ_L=(+0.0015, +0.0529, +0.0524)  μ=(+0.0016, +2.6603, +2.6598)
  shell 3 (Fe): Tr N=6.2945  μ_S=(+0.0001, +2.6075, +2.6075)  μ_L=(+0.0015, +0.0528, +0.0524)  μ=(+0.0016, +2.6603, +2.6599)
  shell 4 (Ni): Tr N=8.3938  μ_S=(+0.0001, -1.1232, -1.1231)  μ_L=(-0.0001, -0.0490, -0.0498)  μ=(+0.0000, -1.1721, -1.1730)
  (the other shells' lines are left out)

Our DFT code, high-frequency dielectric tensor by linear response in HSE06, polymorph F2, and the hybrid's share of exact exchange
  4.740    0.014    0.004
  0.014    4.696    0.003
  0.004    0.003    3.770
3 / trace = 3 / 13.206 = 0.227
Our DFT code warned that the k-mesh looks too coarse for this response.

On the structure relaxed in r2SCAN+EpsX+D4, polymorph F2 (72 atoms, P1, 33.767 Å³ an atom). The gaps are between the points of a coarse k-mesh, and so are upper limits
method and order                E (eV)         gap (eV)  net moment (μB)  moments (μB)
r2SCAN+EpsX+D4, lowest order    -470618.87455  3.669     0.0              Fe -3.67,-3.67,+3.67,+3.67,+3.67,+3.67,-3.67,-3.67 Ni -1.63,+1.63,-1.63,-1.63,+1.63,-1.63,+1.63,+1.63 I |m| 0.00 to 0.11
r2SCAN+EpsX+D4, parallel spins  -470618.86318  3.512     48.0             Fe +3.67,+3.67,+3.67,+3.67,+3.67,+3.67,+3.67,+3.67 Ni +1.63,+1.63,+1.63,+1.63,+1.63,+1.63,+1.63,+1.63 I |m| 0.00 to 0.12
HSE06+D4, lowest order          -469995.83675  2.565     0.0              Fe -3.63,-3.63,+3.64,+3.64,+3.63,+3.63,-3.64,-3.64 Ni -1.56,+1.56,-1.56,-1.56,+1.56,-1.56,+1.56,+1.56 I |m| 0.00 to 0.12

The lowest order's own cell after that relaxation, and its moments over 0.3 μB, polymorph F2
a =   4.0891   7.0542   0.0035  (Å; length 8.154)
b =  11.9264  -7.0137  -0.0457  (Å; length 13.836)
c =  -6.9641   1.7470 -21.5295  (Å; length 22.695)
element  fractional position   moment (μB)
Fe       0.2652 0.1938 0.8400  -3.67
Fe       0.0150 0.9441 0.8397  -3.67
Fe       0.0916 0.4368 0.1531  +3.67
Fe       0.0915 0.9369 0.1531  +3.67
Ni       0.8409 0.6855 0.1522  -1.63
Ni       0.2652 0.6937 0.8399  +1.63
Ni       0.5151 0.9441 0.8398  -1.63
Ni       0.3411 0.6858 0.1522  -1.63
Fe       0.7652 0.6938 0.8400  +3.67
Fe       0.5150 0.4441 0.8397  +3.67
Fe       0.5916 0.9368 0.1531  -3.67
Fe       0.5915 0.4369 0.1531  -3.67
Ni       0.3409 0.1855 0.1522  +1.63
Ni       0.7652 0.1937 0.8399  -1.63
Ni       0.0151 0.4441 0.8398  +1.63
Ni       0.8411 0.1858 0.1522  +1.63

Starting structure, polymorph S185, from a relaxation in r²SCAN+rVV10 that didn't meet its tolerances
atoms  volume (Å³ an atom)
54     33.321

Our DFT code, linear response in r²SCAN+U, polymorph S185, in a first state, with U in = Fe 4.0 eV, Ni 4.0 eV, cell repeated 1×1×1
Crystal: 54 atoms, lattice volume = 1799.344 Å³
Fe (atom 0 and its equivalents): n₀ = 6.2898, χ₀ = -0.1069 eV⁻¹, χ = -0.0781 eV⁻¹, U = 3.443 eV
Fe (atom 1 and its equivalents): n₀ = 6.2907, χ₀ = -0.1085 eV⁻¹, χ = -0.0788 eV⁻¹, U = 3.469 eV
Fe (atom 2 and its equivalents): n₀ = 6.2887, χ₀ = -0.1068 eV⁻¹, χ = -0.0780 eV⁻¹, U = 3.453 eV
Fe (atom 3 and its equivalents): n₀ = 6.2852, χ₀ = -0.1073 eV⁻¹, χ = -0.0782 eV⁻¹, U = 3.460 eV
Fe (atom 4 and its equivalents): n₀ = 6.2909, χ₀ = -0.1085 eV⁻¹, χ = -0.0788 eV⁻¹, U = 3.463 eV
Fe (atom 5 and its equivalents): n₀ = 6.2893, χ₀ = -0.1066 eV⁻¹, χ = -0.0780 eV⁻¹, U = 3.435 eV
Ni (atom 6 and its equivalents): n₀ = 8.4103, χ₀ = -0.1809 eV⁻¹, χ = -0.1049 eV⁻¹, U = 4.005 eV
Ni (atom 7 and its equivalents): n₀ = 8.4105, χ₀ = -0.1825 eV⁻¹, χ = -0.1053 eV⁻¹, U = 4.018 eV
(the other sites' lines are left out, though they count in each element's mean)
